# Thermodynamic integration for F3-1: Th4Sc2Pd2O13

Its self-consistent runs, the preliminary ones and those for corrections included. Energies and band edges depend on the cutoff and k-points, and different programs and functionals share no zero
| Program | Functional | Cutoff (eV) | Cell | Å³/atom | k-points | Energy (eV) | Pressure (GPa) | Largest force (eV/Å) |
| --- | --- | --- | --- | --- | --- | --- | --- | --- |
| VASP | r2scan+rvv10 | 600 | Pd2Sc2Th4O13 | 13.325 | 13 | −508.36378 | 0.002 | 0.0264 |
| VASP | r2scan+rvv10 | 600 | Pd4Sc4Th8O26 | 16.581 | 6 | −978.10765 | −1.797 | 4.9991 |
| VASP | r2scan+rvv10 | 600 | Pd4Sc4Th8O26 | 17.011 | 6 | −973.76654 | 0.805 | 8.7835 |
| VASP | r2scan+rvv10 | 600 | Pd4Sc4Th8O26 | 21.465 | 6 | −951.23707 | −3.469 | 10.8721 |
| VASP | r2scan+rvv10 | 600 | Pd4Sc4Th8O26 | 13.857 | 6 | −1010.51465 | −1.382 | 4.8229 |
| VASP | r2scan+rvv10 | 600 | Pd4Sc4Th8O26 | 24.487 | 6 | −944.94511 | −2.382 | 8.4090 |
| VASP | r2scan+rvv10 | 600 | Pd4Sc4Th8O26 | 19.542 | 6 | −965.10344 | −7.677 | 6.2047 |
| VASP | r2scan+rvv10 | 600 | Pd4Sc4Th8O26 | 17.517 | 6 | −978.07058 | −6.502 | 5.2286 |
| VASP | r2scan+rvv10 | 600 | Pd4Sc4Th8O26 | 15.222 | 6 | −994.78797 | −2.461 | 8.1916 |
| VASP | r2scan+rvv10 | 600 | Pd4Sc4Th8O26 | 19.992 | 6 | −962.94302 | −5.087 | 6.3936 |
| VASP | r2scan+rvv10 | 600 | Pd4Sc4Th8O26 | 14.659 | 6 | −999.11119 | −4.678 | 10.2410 |
| VASP | r2scan+rvv10 | 600 | Pd4Sc4Th8O26 | 13.941 | 6 | −1010.52946 | −2.111 | 2.7051 |
| VASP | r2scan+rvv10 | 600 | Pd4Sc4Th8O26 | 13.993 | 6 | −1007.08987 | 0.999 | 6.1571 |
| VASP | r2scan+rvv10 | 600 | Pd4Sc4Th8O26 | 21.992 | 6 | −944.14824 | −6.597 | 9.9423 |
